# Inelastic neutron scattering: Cs8Sr2Mn2HgPb3Br24, polymorph S369

The nominal charges in Cs8Sr2Mn2HgPb3Br24 are Cs +1, Sr +2, Mn +2, Hg +2, Pb +2 and Br -1.

Inelastic neutron scattering of polymorph S369: peaks of a powder's coherent one-phonon spectrum at 20 K, from the learned potential's phonons, averaged over Q from 2 to 10 1/Å
A peak is a bin, 0.33 meV wide, that stands over three combined standard errors above the dip between it and any higher one. The search starts after the first bin that lies wholly above 0.1 THz, and at most the ten highest are listed. The spectrum is highest at 0.8 meV, with S = 0.9678 ±0.0531, but that bin doesn't pass this test, so the table omits it.
| Energy (meV) | THz | S (fm² per meV and atom) | Standard error of S over ten batches of directions |
| --- | --- | --- | --- |
| 3.8 | 0.93 | 0.6240 | ±0.0068 |
| 6.9 | 1.66 | 0.3360 | ±0.0028 |
| 7.5 | 1.82 | 0.3291 | ±0.0036 |
| 8.2 | 1.98 | 0.2979 | ±0.0036 |
| 10.5 | 2.55 | 0.2080 | ±0.0031 |
| 12.2 | 2.95 | 0.1195 | ±0.0018 |
| 13.9 | 3.35 | 0.1285 | ±0.0020 |
| 14.9 | 3.60 | 0.0811 | ±0.0017 |
| 17.2 | 4.16 | 0.0725 | ±0.0017 |
| 18.2 | 4.40 | 0.0748 | ±0.0013 |

Limits and warnings
The bars cover the sampling alone. Incoherent scattering, absorption, scattering by several phonons and the modes' widths are left out, as is which Q and E an instrument can reach.
For these phonons DFT's structure of S369 was relaxed afresh in the learned potential, which changed it by −1.3% in volume and up to 0.83 Å in an atom's place. The phonons are those of the result, which can differ from the search's structure too.
In the learned potential S369 doesn't keep DFT's structure (Pm). Relaxed and then shaken, it falls by a further 1.4 meV per atom to a distorted one (P1), and its phonons are those of that structure.
With the force constants interpolated between the supercell's own wave vectors, S369 has imaginary modes down to 0.16i THz, which are left out of any sum that meets them. At q = (2/9, 4/9, −4/9) in the conventional cell's reciprocal axes, interpolation gives 0.16i THz, and a supercell that holds that wave vector gives 0.06i THz. That is too slight to show an instability.
In S369 46% of the rms force at 300 K isn't harmonic, so its values at that temperature and above are rough.
No separate long-range electric term is added to the phonons, so the splitting of longitudinal from transverse optical modes is missing at Γ and rough near it.
Neutrons are strongly absorbed by natural Hg, and that absorption is left out.
The potential has no spins, and magnetic scattering is left out.

Wall time and hardware
The phonons, the pair distributions and the neutron spectra together, in the learned potential, for S369 (40 atoms in the cell): 29 s on one H100 and 20 CPU cores, both shared with up to five other calculations.
